# Searches of neighbouring compositions: K16CaPb11Br32O4

DFT here is VASP in r²SCAN+rVV10. “The potential” is a learned interatomic potential.

K6CaPb5Br14O2, as DFT relaxed it:
P1; a 8.606, b 9.086, c 11.501, α 80.1, β 85.4, γ 89.0
K 0.258 0.175 0.093
K 0.624 0.548 0.093
K 0.843 0.788 0.563
K 0.164 0.830 0.797
K 0.643 0.954 0.857
K 0.104 0.674 0.160
Ca 0.496 0.436 0.743
Pb 0.922 0.349 0.805
Pb 0.308 0.245 0.515
Pb 0.791 0.045 0.209
Pb 0.751 0.355 0.506
Pb 0.414 0.644 0.432
Br 0.337 0.149 0.777
Br 0.452 0.859 0.116
Br 0.933 0.084 0.657
Br 0.481 0.754 0.656
Br 0.107 0.523 0.574
Br 0.842 0.653 0.857
Br 0.980 0.980 0.001
Br 0.284 0.519 0.937
Br 0.747 0.671 0.332
Br 0.341 0.421 0.272
Br 0.921 0.337 0.191
Br 0.635 0.254 0.973
Br 0.071 0.949 0.335
Br 0.587 0.075 0.440
O 0.483 0.421 0.540
O 0.739 0.407 0.686
K has 6 to 8 Br at 3.15–3.69 Å; Ca has 6 Br/O at 2.17–3.18 Å; Pb has 5 Br/O at 2.17–3.38 Å.

The relaxation of K6CaPb5Br14O2 on the coarser k-mesh, printed by the script:
step   energy/eV  volume/Å³  force/(eV/Å)  pressure/GPa  cycles
   1  -578.23757    878.317        0.3753         0.508      13
   2  -578.23204    895.983        0.3724         0.199      16
   3  -578.27877    884.784        0.0454         0.017      14
   4  -578.27985    882.961        0.0315         0.005      12

VASP's OSZICAR for K6CaPb5Br14O2, on the final 3×3×2 k-mesh:
       N       E                     dE             d eps       ncg     rms          rms(c)
DAV:   1    -0.578453005687E+03   -0.57845E+03   -0.46127E+00  3968   0.142E+01    0.275E+00
DAV:   2    -0.578297783009E+03    0.15522E+00   -0.86372E-01  4816   0.840E+00    0.141E+00
DAV:   3    -0.578296997843E+03    0.78517E-03   -0.25507E-01  5552   0.267E+00    0.763E-01
DAV:   4    -0.578295219066E+03    0.17788E-02   -0.37310E-02  4984   0.193E+00    0.422E-01
DAV:   5    -0.578293674505E+03    0.15446E-02   -0.18151E-02  5232   0.749E-01    0.205E-01
DAV:   6    -0.578293469641E+03    0.20486E-03   -0.96454E-03  5736   0.660E-01    0.179E-01
DAV:   7    -0.578293323530E+03    0.14611E-03   -0.34867E-03  4936   0.268E-01    0.116E-01
DAV:   8    -0.578293090342E+03    0.23319E-03   -0.63122E-04  5208   0.148E-01    0.352E-02
DAV:   9    -0.578293104246E+03   -0.13904E-04   -0.62114E-04  5712   0.117E-01    0.469E-02
DAV:  10    -0.578293074597E+03    0.29650E-04   -0.11841E-04  4432   0.796E-02    0.183E-02
DAV:  11    -0.578293078470E+03   -0.38737E-05   -0.69438E-05  3920   0.329E-02
   1 F= -.57829308E+03 E0= -.57829308E+03  d E =-.834734E-24

KPb2Br5, as DFT relaxed it:
I4/mcm; a 8.363, b 8.363, c 14.154, α 90.0, β 90.0, γ 90.0
K 4a 0.000 0.000 0.250
Pb 8h 0.662 0.162 0.500
Br 16l 0.156 0.344 0.140
Br 4c 0.000 0.000 0.500
K has 10 Br at 3.52–3.54 Å; Pb has 8 Br at 2.92–3.32 Å.

The relaxation of KPb2Br5 on the coarser k-mesh, printed by the script:
step   energy/eV  volume/Å³  force/(eV/Å)  pressure/GPa  cycles
   1  -390.07884    522.316        0.0351        -0.667       9
   2  -390.13071    511.922        0.0418        -0.386       9
   3  -390.17146    503.016        0.0218        -0.202      10
   4  -390.18742     494.93        0.0067        -0.002      10

VASP's OSZICAR for KPb2Br5, on the final 3×3×4 k-mesh:
       N       E                     dE             d eps       ncg     rms          rms(c)
DAV:   1    -0.390185038933E+03   -0.39019E+03   -0.27671E+00  3832   0.121E+01    0.958E-01
DAV:   2    -0.390187442627E+03   -0.24037E-02   -0.17113E-01  4688   0.376E+00    0.893E-01
DAV:   3    -0.390186617653E+03    0.82497E-03   -0.10815E-02  4216   0.712E-01    0.545E-01
DAV:   4    -0.390187207258E+03   -0.58961E-03   -0.68499E-03  4128   0.591E-01    0.106E-01
DAV:   5    -0.390187293623E+03   -0.86365E-04   -0.62975E-04  4528   0.174E-01    0.665E-02
DAV:   6    -0.390187311314E+03   -0.17692E-04   -0.99334E-05  3872   0.538E-02    0.187E-02
DAV:   7    -0.390187315047E+03   -0.37325E-05   -0.56565E-06  2192   0.209E-02
   1 F= -.39018732E+03 E0= -.39018732E+03  d E =-.206132E-48

The lowest states of the two searches for K8CaPb5Br16O2, in the potential:
group  atoms  Å³/atom  meV/atom
P1        64    32.52       0.0
P1        32    32.48       0.1
P1        64    32.51       0.3
P1        64    32.39       2.4
P1        32    32.16       2.6
P1        64    32.49       3.0
P1        32    32.46      20.0
P1        64    32.45      20.1
P1        32    32.32      20.4
P1        64    32.42      20.4
P1        64    32.48      20.5
P1        32    32.43      20.5

The lowest of them:
P1; a 7.965, b 8.805, c 30.937, α 88.3, β 88.9, γ 73.7
K 0.016 0.142 0.717
K 0.396 0.054 0.929
K 0.454 0.780 0.777
K 0.864 0.161 0.980
K 0.910 0.908 0.840
K 0.008 0.647 0.715
K 0.383 0.537 0.908
K 0.471 0.276 0.780
K 0.515 0.640 0.217
K 0.896 0.553 0.429
K 0.953 0.278 0.277
K 0.364 0.661 0.480
K 0.409 0.407 0.340
K 0.507 0.146 0.215
K 0.882 0.036 0.408
K 0.970 0.773 0.280
Ca 0.917 0.412 0.845
Ca 0.416 0.910 0.345
Pb 0.104 0.831 0.587
Pb 0.538 0.051 0.634
Pb 0.574 0.184 0.517
Pb 0.153 0.383 0.581
Pb 0.522 0.488 0.610
Pb 0.602 0.329 0.087
Pb 0.037 0.550 0.134
Pb 0.073 0.684 0.017
Pb 0.652 0.882 0.081
Pb 0.021 0.987 0.110
Br 0.957 0.850 0.501
Br 0.844 0.167 0.626
Br 0.071 0.377 0.927
Br 0.174 0.118 0.814
Br 0.292 0.825 0.680
Br 0.656 0.704 0.866
Br 0.442 0.909 0.554
Br 0.728 0.965 0.744
Br 0.721 0.461 0.531
Br 0.832 0.699 0.625
Br 0.116 0.860 0.926
Br 0.174 0.579 0.812
Br 0.294 0.329 0.684
Br 0.671 0.234 0.874
Br 0.720 0.836 0.989
Br 0.762 0.453 0.759
Br 0.457 0.349 0.001
Br 0.343 0.666 0.126
Br 0.570 0.876 0.426
Br 0.673 0.616 0.314
Br 0.791 0.323 0.180
Br 0.155 0.202 0.367
Br 0.940 0.408 0.054
Br 0.226 0.462 0.244
Br 0.220 0.960 0.031
Br 0.330 0.198 0.124
Br 0.616 0.359 0.426
Br 0.672 0.077 0.312
Br 0.792 0.827 0.184
Br 0.170 0.732 0.374
Br 0.220 0.335 0.489
Br 0.260 0.951 0.259
O 0.264 0.585 0.577
O 0.454 0.262 0.584
O 0.762 0.084 0.077
O 0.953 0.761 0.084
K has 6 to 8 Br/O at 3.09–3.76 Å; Ca has 6 Br at 2.81–2.98 Å; Pb has 3 to 6 Br/O at 2.19–3.43 Å.

The lowest of them:
P1; a 12.013, b 12.135, c 14.103, α 96.1, β 104.5, γ 98.9
K 0.127 0.930 0.255
K 0.772 0.193 0.766
K 0.489 0.839 0.792
K 0.560 0.393 0.186
K 0.216 0.929 0.911
K 0.659 0.578 0.666
K 0.277 0.662 0.119
K 0.564 0.003 0.139
K 0.908 0.585 0.912
K 0.007 0.979 0.647
K 0.823 0.296 0.067
K 0.511 0.213 0.413
K 0.430 0.244 0.809
K 0.628 0.892 0.444
Ca 0.196 0.353 0.550
Ca 0.909 0.397 0.516
Pb 0.874 0.949 0.997
Pb 0.206 0.277 0.041
Pb 0.841 0.654 0.384
Pb 0.138 0.494 0.775
Pb 0.372 0.547 0.415
Pb 0.945 0.136 0.363
Pb 0.045 0.445 0.330
Pb 0.146 0.629 0.555
Pb 0.314 0.931 0.508
Pb 0.615 0.661 0.059
Br 0.823 0.138 0.522
Br 0.221 0.134 0.443
Br 0.368 0.453 0.998
Br 0.362 0.571 0.744
Br 0.466 0.752 0.565
Br 0.410 0.964 0.301
Br 0.423 0.790 0.991
Br 0.549 0.667 0.245
Br 0.714 0.737 0.881
Br 0.069 0.811 0.041
Br 0.061 0.445 0.049
Br 0.017 0.142 0.157
Br 0.994 0.073 0.870
Br 0.804 0.543 0.163
Br 0.673 0.061 0.934
Br 0.402 0.154 0.022
Br 0.029 0.865 0.438
Br 0.779 0.864 0.167
Br 0.445 0.386 0.563
Br 0.741 0.224 0.257
Br 0.679 0.458 0.429
Br 0.067 0.714 0.762
Br 0.802 0.760 0.570
Br 0.207 0.692 0.320
Br 0.676 0.397 0.888
Br 0.159 0.244 0.716
Br 0.285 0.969 0.704
Br 0.536 0.073 0.600
Br 0.317 0.335 0.248
Br 0.857 0.423 0.704
O 0.971 0.547 0.436
O 0.092 0.473 0.614
O 0.210 0.495 0.456
O 0.016 0.308 0.427
K has 4 to 7 Br at 3.07–3.66 Å; Ca has 6 Br/O at 2.28–3.18 Å; Pb has 3 to 6 Br/O at 2.14–3.44 Å.

The lowest states of the two searches for K6CaPb4Br12O2, in the potential:
group  atoms  Å³/atom  meV/atom
P1        50    33.65       0.0
P1        25    33.72       0.9
P1        25    32.17       3.8
P1        50    33.83       4.6
P1        50    33.67       5.1
P1        50    33.64       5.2
P1        50    32.56      13.3
P1        50    32.29      14.4
P1        50    32.36      14.6
P1        50    32.93      14.7
P1        50    32.69      15.1
P1        50    32.33      15.4

The lowest of them:
P1; a 9.789, b 9.881, c 18.651, α 91.5, β 98.9, γ 108.7
K 0.382 0.697 0.493
K 0.157 0.223 0.338
K 0.279 0.144 0.107
K 0.514 0.800 0.065
K 0.716 0.179 0.224
K 0.918 0.566 0.381
K 0.889 0.196 0.986
K 0.665 0.726 0.839
K 0.770 0.640 0.609
K 0.000 0.300 0.564
K 0.216 0.677 0.724
K 0.429 0.068 0.881
Ca 0.867 0.359 0.794
Ca 0.563 0.004 0.655
Pb 0.528 0.108 0.466
Pb 0.352 0.856 0.296
Pb 0.707 0.484 0.046
Pb 0.078 0.506 0.151
Pb 0.727 0.883 0.398
Pb 0.037 0.609 0.959
Pb 0.199 0.987 0.551
Pb 0.235 0.380 0.895
Br 0.429 0.172 0.283
Br 0.812 0.523 0.208
Br 0.003 0.189 0.164
Br 0.855 0.223 0.394
Br 0.129 0.905 0.387
Br 0.304 0.467 0.058
Br 0.805 0.783 0.010
Br 0.214 0.552 0.332
Br 0.583 0.143 0.051
Br 0.217 0.811 0.113
Br 0.617 0.834 0.238
Br 0.631 0.589 0.437
Br 0.926 0.660 0.780
Br 0.311 0.019 0.711
Br 0.509 0.704 0.669
Br 0.364 0.727 0.894
Br 0.651 0.401 0.882
Br 0.777 0.974 0.563
Br 0.298 0.284 0.512
Br 0.720 0.059 0.808
Br 0.071 0.641 0.554
Br 0.708 0.306 0.642
Br 0.113 0.333 0.734
Br 0.136 0.085 0.933
O 0.512 0.907 0.401
O 0.926 0.474 0.043
O 0.026 0.406 0.900
O 0.414 0.977 0.546
K has 6 Br/O at 2.79–3.50 Å; Ca has 6 Br/O at 2.25–2.98 Å; Pb has 2 to 5 Br/O at 2.16–3.20 Å.

The lowest states of the two searches for K7CaPb4Br13O2, in the potential:
group  atoms  Å³/atom  meV/atom
P1        54    31.98       0.0
P1        54    31.68       0.5
P1        27    32.05       0.6
P21       54    31.64       1.3
P1        54    31.88       1.4
P1        27    32.15       1.9
P1        27    32.18       2.4
P1        27    32.29       3.4
P1        54    31.77       5.8
P1        54    31.81       5.8
P1        54    31.65       5.9
P1        54    31.82       6.0

The lowest of them:
P1; a 7.869, b 12.179, c 19.210, α 105.0, β 93.1, γ 102.2
K 0.571 0.969 0.705
K 0.254 0.103 0.577
K 0.664 0.432 0.609
K 0.604 0.000 0.959
K 0.141 0.595 0.678
K 0.063 0.939 0.806
K 0.010 0.263 0.744
K 0.658 0.027 0.209
K 0.141 0.015 0.082
K 0.619 0.364 0.124
K 0.729 0.093 0.490
K 0.180 0.685 0.166
K 0.188 0.041 0.328
K 0.092 0.333 0.251
Ca 0.651 0.656 0.821
Ca 0.160 0.383 0.463
Pb 0.488 0.372 0.869
Pb 0.083 0.305 0.967
Pb 0.732 0.751 0.522
Pb 0.236 0.580 0.918
Pb 0.557 0.447 0.363
Pb 0.719 0.733 0.316
Pb 0.673 0.684 0.020
Pb 0.297 0.643 0.395
Br 0.634 0.200 0.650
Br 0.393 0.798 0.813
Br 0.893 0.837 0.934
Br 0.352 0.175 0.984
Br 0.936 0.981 0.640
Br 0.825 0.131 0.857
Br 0.045 0.314 0.584
Br 0.413 0.587 0.557
Br 0.456 0.880 0.526
Br 0.897 0.507 0.803
Br 0.395 0.451 0.741
Br 0.800 0.714 0.698
Br 0.881 0.503 0.020
Br 0.858 0.174 0.102
Br 0.451 0.874 0.311
Br 0.973 0.899 0.437
Br 0.432 0.250 0.457
Br 0.396 0.197 0.225
Br 0.904 0.198 0.360
Br 0.324 0.141 0.776
Br 0.381 0.520 0.057
Br 0.413 0.845 0.061
Br 0.919 0.546 0.264
Br 0.417 0.534 0.238
Br 0.936 0.867 0.187
Br 0.920 0.541 0.489
O 0.214 0.387 0.888
O 0.529 0.597 0.912
O 0.289 0.457 0.381
O 0.597 0.656 0.403
K has 6 to 8 Br/O at 2.74–3.78 Å; Ca has 6 Br/O at 2.20–2.95 Å; Pb has 3 to 6 Br/O at 2.18–3.25 Å.

The lowest states of the two searches for K6CaPb4Br14O, in the potential:
group  atoms  Å³/atom  meV/atom
P1        52    31.95       0.0
P1        52    31.94       2.6
P1        52    32.05       4.6
P1        52    31.84       5.8
P1        52    32.04       6.2
P1        52    31.97       7.3
P1        52    32.20       8.3
P1        52    32.14       8.9
P1        52    32.21       9.0
P1        52    32.16       9.3
P1        52    32.02       9.8
P1        52    31.97       9.9

The lowest of them:
P1; a 8.446, b 12.816, c 15.594, α 80.0, β 88.7, γ 88.6
K 0.896 0.898 0.110
K 0.024 0.206 0.213
K 0.024 0.046 0.669
K 0.648 0.246 0.422
K 0.512 0.677 0.618
K 0.208 0.568 0.447
K 0.896 0.399 0.610
K 0.024 0.708 0.713
K 0.025 0.545 0.169
K 0.649 0.745 0.922
K 0.512 0.177 0.118
K 0.208 0.068 0.947
Ca 0.491 0.026 0.600
Ca 0.491 0.525 0.101
Pb 0.359 0.009 0.379
Pb 0.763 0.927 0.437
Pb 0.368 0.782 0.210
Pb 0.722 0.094 0.874
Pb 0.359 0.509 0.879
Pb 0.764 0.427 0.937
Pb 0.367 0.283 0.710
Pb 0.723 0.595 0.374
Br 0.392 0.042 0.774
Br 0.362 0.226 0.300
Br 0.876 0.153 0.020
Br 0.742 0.875 0.647
Br 0.054 0.744 0.283
Br 0.947 0.918 0.876
Br 0.271 0.214 0.554
Br 0.703 0.187 0.636
Br 0.971 0.100 0.419
Br 0.556 0.461 0.504
Br 0.241 0.887 0.575
Br 0.470 0.760 0.410
Br 0.219 0.004 0.160
Br 0.656 0.983 0.254
Br 0.393 0.541 0.275
Br 0.363 0.726 0.801
Br 0.876 0.654 0.520
Br 0.742 0.374 0.147
Br 0.053 0.244 0.783
Br 0.947 0.419 0.377
Br 0.271 0.713 0.055
Br 0.704 0.686 0.136
Br 0.971 0.599 0.919
Br 0.556 0.960 0.004
Br 0.241 0.386 0.075
Br 0.470 0.259 0.910
Br 0.219 0.504 0.661
Br 0.656 0.483 0.754
O 0.559 0.029 0.461
O 0.560 0.529 0.961
K has 6 to 8 Br/O at 2.85–3.76 Å; Ca has 6 Br/O at 2.23–3.00 Å; Pb has 4 or 6 Br/O at 2.19–3.33 Å.

The lowest states of the two searches for K6CaPb5Br14O2, in the potential:
group  atoms  Å³/atom  meV/atom
P1        28    31.37       0.0
P1        56    31.31       5.3
P1        56    31.37       5.4
P1        28    30.99       5.5
P1        56    31.37       5.8
P1        56    31.48       5.9
P1        56    32.12      16.5
P1        56    32.05      16.6
P1        56    32.09      18.0
P1        28    32.05      18.4
P1        56    32.16      18.4
P1        56    32.24      18.8

The lowest of them:
P1; a 8.599, b 9.054, c 11.495, α 80.2, β 84.9, γ 88.7
K 0.257 0.175 0.092
K 0.623 0.550 0.093
K 0.843 0.789 0.563
K 0.164 0.831 0.798
K 0.645 0.957 0.859
K 0.108 0.675 0.160
Ca 0.494 0.435 0.747
Pb 0.920 0.351 0.803
Pb 0.313 0.244 0.516
Pb 0.792 0.047 0.209
Pb 0.754 0.354 0.507
Pb 0.416 0.639 0.434
Br 0.338 0.149 0.778
Br 0.451 0.860 0.116
Br 0.938 0.084 0.657
Br 0.480 0.752 0.656
Br 0.110 0.522 0.575
Br 0.840 0.654 0.854
Br 0.978 0.980 0.002
Br 0.280 0.519 0.937
Br 0.745 0.670 0.333
Br 0.341 0.418 0.274
Br 0.918 0.336 0.187
Br 0.634 0.258 0.970
Br 0.063 0.952 0.331
Br 0.588 0.074 0.442
O 0.485 0.419 0.540
O 0.740 0.406 0.684
K has 6 to 8 Br at 3.16–3.67 Å; Ca has 6 Br/O at 2.20–3.11 Å; Pb has 4 or 5 Br/O at 2.14–3.22 Å.
